# Ordering by a cluster expansion and Monte Carlo: MnSn4HN3

DFT here is VASP in r²SCAN+rVV10.

## The cells

The lattice of MnSn4HN3 (F1), in its primitive cell (Å, degrees and fractional coordinates), with the shared sites' fillings Mn 0.2, Sn 0.8
Pm; a 4.822, b 3.380, c 9.607, α 90.0, β 102.2, γ 90.0
H 0.019 0.000 0.792
N 0.317 0.000 0.231
N 0.182 0.000 0.881
N 0.728 0.500 0.045
Mn/Sn 0.989 0.000 0.057
Mn/Sn 0.430 0.500 0.844
Mn/Sn 0.598 0.500 0.256
Mn/Sn 0.154 0.000 0.433
Mn/Sn 0.656 0.500 0.585

The last line of VASP's OSZICAR on the fine mesh, in eV for the primitive cell
F1-1, 9 atoms: 1 F= -.14412432E+03 E0= -.14411899E+03  d E =-.106524E-01  mag=     4.6448
F1-3, 36 atoms: 1 F= -.57623190E+03 E0= -.57621436E+03  d E =-.350775E-01  mag=    18.9445
O3, 36 atoms: 1 F= -.57615054E+03 E0= -.57613325E+03  d E =-.345836E-01  mag=    18.5827
F1-6, 18 atoms: 1 F= -.28806226E+03 E0= -.28806218E+03  d E =-.171160E-03  mag=     9.9961
O5, 18 atoms: 1 F= -.28767770E+03 E0= -.28766652E+03  d E =-.223643E-01  mag=     8.9904
O6, 18 atoms: 1 F= -.28766746E+03 E0= -.28765930E+03  d E =-.163325E-01  mag=     9.0977
O7, 18 atoms: 1 F= -.28726733E+03 E0= -.28725735E+03  d E =-.199654E-01  mag=     9.5491
O8, 18 atoms: 1 F= -.28725092E+03 E0= -.28724206E+03  d E =-.177203E-01  mag=     9.5893
O9, 18 atoms: 1 F= -.28721409E+03 E0= -.28720412E+03  d E =-.199420E-01  mag=     9.4028
O10, 18 atoms: 1 F= -.28712126E+03 E0= -.28711539E+03  d E =-.117372E-01  mag=     9.4948
O11, 18 atoms: 1 F= -.28711719E+03 E0= -.28710879E+03  d E =-.168004E-01  mag=     9.3563
O12, 27 atoms: 1 F= -.43056923E+03 E0= -.43055744E+03  d E =-.235753E-01  mag=    13.9948
O13, 9 atoms: 1 F= -.14341961E+03 E0= -.14341374E+03  d E =-.117306E-01  mag=     4.5350
O14, 27 atoms: 1 F= -.43021229E+03 E0= -.43020233E+03  d E =-.199242E-01  mag=    13.6000
O15, 18 atoms: 1 F= -.28647947E+03 E0= -.28646989E+03  d E =-.191435E-01  mag=     7.8825
F1-SQS, 36 atoms: 1 F= -.57284619E+03 E0= -.57282523E+03  d E =-.419112E-01  mag=    18.7586
O17, 27 atoms: 1 F= -.42956241E+03 E0= -.42955130E+03  d E =-.222278E-01  mag=    14.2985
O18, 18 atoms: 1 F= -.28632044E+03 E0= -.28630902E+03  d E =-.228405E-01  mag=     8.5611

Orderings in DFT, in meV per atom from the lowest. Those without an earlier name are named O with their rank
| Ordering | Atoms | Space group | Volume (Å³/atom) | Gap in r²SCAN+rVV10 (eV) | DFT | Predicted with it left out |
| --- | --- | --- | --- | --- | --- | --- |
| F1-1 | 9 | Pm | 17.13 | 0.000 | 0.00 | −6.21 |
| F1-3 | 36 | P1 | 17.22 | 0.000 | 7.27 | 8.19 |
| O3 | 36 | P1 | 17.18 | 0.000 | 9.52 | 7.37 |
| F1-6 | 18 | P1 | 17.21 | 0.000 | 9.77 | 18.83 |
| O5 | 18 | P1 | 17.19 | 0.000 | 31.75 | 28.85 |
| O6 | 18 | P1 | 17.20 | 0.000 | 32.15 | 30.64 |
| O7 | 18 | Cm | 17.17 | 0.000 | 54.48 | 59.20 |
| O8 | 18 | P1 | 17.16 | 0.000 | 55.33 | 59.78 |
| O9 | 18 | Cm | 17.10 | 0.000 | 57.44 | 58.03 |
| O10 | 18 | Cm | 17.16 | 0.000 | 62.37 | 71.32 |
| O11 | 18 | Pm | 17.08 | 0.000 | 62.73 | 57.70 |
| O12 | 27 | P1 | 17.22 | 0.000 | 66.65 | 61.07 |
| O13 | 9 | Pm | 17.35 | 0.000 | 78.36 | 82.81 |
| O14 | 27 | P1 | 17.34 | 0.000 | 79.80 | 87.59 |
| O15 | 18 | Pm | 17.30 | 0.000 | 98.23 | 93.92 |
| F1-SQS | 36 | P1 | 17.19 | 0.000 | 101.41 | 90.86 |
| O17 | 27 | P1 | 17.53 | 0.000 | 103.91 | 110.42 |
| O18 | 18 | Pm | 17.02 | 0.000 | 107.16 | 97.73 |

## The lowest new orderings as DFT relaxed them

O3: a 8.347, b 8.367, c 9.652, α 98.2, β 98.2, γ 108.9
H 0.744 0.238 0.207
N 0.584 0.086 0.772
N 0.662 0.161 0.114
N 0.259 0.009 0.957
Mn 0.257 0.750 0.940
Sn 0.419 0.170 0.155
Sn 0.321 0.070 0.752
Sn 0.671 0.187 0.586
Sn 0.294 0.043 0.402
H 0.498 0.497 0.203
N 0.337 0.334 0.771
N 0.416 0.414 0.113
N 0.010 0.260 0.956
Sn 0.006 0.007 0.944
Sn 0.171 0.420 0.152
Sn 0.070 0.322 0.749
Sn 0.443 0.420 0.587
Sn 0.075 0.304 0.409
H 0.234 0.743 0.204
N 0.082 0.581 0.769
N 0.157 0.659 0.112
N 0.756 0.508 0.947
Mn 0.754 0.262 0.942
Sn 0.904 0.651 0.145
Mn 0.841 0.587 0.773
Sn 0.165 0.669 0.581
Sn 0.794 0.548 0.411
H 0.990 0.989 0.208
N 0.837 0.837 0.768
N 0.909 0.910 0.116
N 0.509 0.756 0.950
Mn 0.510 0.508 0.939
Sn 0.654 0.910 0.146
Sn 0.568 0.819 0.750
Sn 0.923 0.924 0.573
Sn 0.549 0.812 0.410
Energy 9.52 meV per atom.

O5: a 4.922, b 6.793, c 9.479, α 90.8, β 102.4, γ 90.1
H 0.037 0.013 0.786
N 0.322 0.997 0.227
N 0.190 0.003 0.878
N 0.751 0.250 0.057
Sn 0.988 0.002 0.051
Mn 0.426 0.260 0.884
Sn 0.618 0.251 0.263
Sn 0.147 0.990 0.431
Sn 0.579 0.254 0.609
H 0.041 0.494 0.783
N 0.333 0.496 0.223
N 0.191 0.506 0.877
N 0.733 0.752 0.038
Mn 0.997 0.500 0.050
Sn 0.429 0.748 0.839
Sn 0.604 0.746 0.244
Sn 0.157 0.510 0.421
Sn 0.675 0.758 0.584
Energy 31.75 meV per atom.

O6: a 5.951, b 5.977, c 9.499, α 79.8, β 79.9, γ 69.8
H 0.521 0.514 0.215
N 0.665 0.659 0.776
N 0.601 0.587 0.122
N 0.127 0.615 0.960
Mn 0.001 0.999 0.950
Sn 0.975 0.462 0.159
Sn 0.060 0.554 0.753
Sn 0.583 0.559 0.571
Sn 0.066 0.610 0.414
H 0.021 0.019 0.217
N 0.165 0.167 0.773
N 0.094 0.099 0.124
N 0.629 0.115 0.944
Sn 0.505 0.481 0.950
Mn 0.459 0.960 0.120
Sn 0.554 0.053 0.739
Sn 0.064 0.094 0.576
Sn 0.549 0.030 0.394
Energy 32.15 meV per atom.

O7: a 4.815, b 6.794, c 10.341, α 109.1, β 104.0, γ 90.0
H 0.992 0.599 0.196
N 0.684 0.888 0.773
N 0.819 0.556 0.108
N 0.271 0.230 0.956
Sn 0.019 0.976 0.948
Sn 0.581 0.823 0.156
Sn 0.366 0.118 0.745
Mn 0.855 0.802 0.598
Sn 0.353 0.926 0.408
H 0.000 0.108 0.212
N 0.632 0.384 0.765
N 0.834 0.062 0.122
N 0.271 0.729 0.956
Mn 0.994 0.468 0.933
Sn 0.582 0.336 0.156
Sn 0.366 0.630 0.744
Sn 0.807 0.288 0.573
Sn 0.353 0.485 0.408
Energy 54.48 meV per atom.

O8: a 4.810, b 6.797, c 9.759, α 90.0, β 104.5, γ 90.0
H 0.008 0.002 0.796
N 0.364 0.002 0.234
N 0.175 0.002 0.886
N 0.729 0.251 0.044
Mn 0.005 0.002 0.064
Sn 0.421 0.247 0.844
Sn 0.632 0.257 0.256
Sn 0.189 0.002 0.427
Sn 0.646 0.279 0.592
H 0.008 0.502 0.793
N 0.315 0.501 0.230
N 0.173 0.502 0.883
N 0.729 0.752 0.045
Sn 0.982 0.502 0.054
Sn 0.421 0.757 0.844
Sn 0.632 0.747 0.256
Mn 0.144 0.500 0.405
Sn 0.646 0.723 0.592
Energy 55.33 meV per atom.

O9: a 5.938, b 5.938, c 9.588, α 101.5, β 101.5, γ 69.8
H 0.018 0.510 0.790
N 0.176 0.671 0.231
N 0.096 0.597 0.881
N 0.122 0.122 0.043
Sn 0.504 0.004 0.056
Sn 0.965 0.965 0.835
Mn 0.047 0.047 0.240
Sn 0.088 0.553 0.422
Sn 0.069 0.069 0.571
H 0.510 0.018 0.790
N 0.671 0.176 0.231
N 0.597 0.096 0.881
N 0.628 0.628 0.051
Sn 0.004 0.504 0.056
Mn 0.467 0.467 0.864
Sn 0.569 0.569 0.272
Sn 0.553 0.088 0.422
Sn 0.562 0.562 0.609
Energy 57.44 meV per atom.

O10: a 5.888, b 5.886, c 9.773, α 78.2, β 78.2, γ 70.3
H 0.505 0.501 0.207
N 0.678 0.675 0.767
N 0.588 0.585 0.117
N 0.116 0.612 0.956
Sn 0.992 0.989 0.943
Sn 0.958 0.462 0.156
Sn 0.071 0.558 0.745
Mn 0.587 0.583 0.599
Sn 0.056 0.593 0.410
H 0.006 0.002 0.203
N 0.163 0.160 0.770
N 0.090 0.086 0.114
N 0.616 0.113 0.956
Mn 0.503 0.500 0.939
Sn 0.466 0.955 0.156
Sn 0.562 0.068 0.745
Sn 0.087 0.083 0.563
Sn 0.597 0.052 0.410
Energy 62.37 meV per atom.

O11: a 4.764, b 6.811, c 9.770, α 89.9, β 104.1, γ 90.0
H 0.997 0.002 0.795
N 0.350 0.002 0.234
N 0.169 0.002 0.883
N 0.730 0.247 0.046
Sn 0.996 0.002 0.062
Sn 0.427 0.255 0.844
Sn 0.627 0.266 0.255
Sn 0.172 0.001 0.438
Sn 0.655 0.280 0.588
H 0.021 0.502 0.796
N 0.317 0.501 0.228
N 0.185 0.502 0.887
N 0.730 0.757 0.046
Mn 0.986 0.502 0.055
Sn 0.427 0.749 0.844
Sn 0.627 0.737 0.255
Mn 0.151 0.500 0.400
Sn 0.654 0.725 0.589
Energy 62.73 meV per atom.

O12: a 5.861, b 8.357, c 10.410, α 114.2, β 89.9, γ 90.2
H 0.729 0.730 0.198
N 0.140 0.813 0.766
N 0.816 0.647 0.109
N 0.295 0.586 0.956
Sn 0.631 0.651 0.937
Sn 0.829 0.409 0.149
Sn 0.155 0.538 0.744
Mn 0.972 0.805 0.590
Sn 0.090 0.443 0.405
H 0.406 0.404 0.199
N 0.804 0.476 0.766
N 0.486 0.315 0.110
N 0.962 0.243 0.948
Mn 0.300 0.322 0.941
Sn 0.497 0.093 0.169
Mn 0.792 0.223 0.764
Sn 0.644 0.424 0.556
Sn 0.832 0.028 0.457
H 0.056 0.076 0.200
N 0.463 0.144 0.772
N 0.141 0.989 0.113
N 0.634 0.910 0.952
Sn 0.972 0.992 0.936
Sn 0.161 0.758 0.160
Sn 0.499 0.878 0.736
Sn 0.310 0.131 0.580
Sn 0.405 0.743 0.406
Energy 66.65 meV per atom.

O13: a 3.395, b 4.991, c 9.424, α 102.1, β 90.0, γ 90.0
H 0.000 0.043 0.781
N 0.000 0.325 0.223
N 0.000 0.193 0.874
N 0.500 0.750 0.050
Sn 0.000 0.997 0.046
Mn 0.500 0.428 0.867
Sn 0.500 0.610 0.266
Sn 0.000 0.132 0.425
Sn 0.500 0.590 0.599
Energy 78.36 meV per atom.

O14: a 6.006, b 8.349, c 9.838, α 79.4, β 74.9, γ 87.7
H 0.503 0.754 0.786
N 0.063 0.030 0.233
N 0.542 0.769 0.879
N 0.289 0.394 0.041
Mn 0.628 0.315 0.050
Mn 0.541 0.024 0.872
Sn 0.059 0.288 0.254
Sn 0.840 0.916 0.457
Sn 0.778 0.209 0.608
H 0.161 0.077 0.796
N 0.729 0.364 0.220
N 0.199 0.103 0.886
N 0.958 0.732 0.048
Sn 0.293 0.640 0.050
Sn 0.238 0.365 0.840
Sn 0.710 0.606 0.268
Sn 0.464 0.249 0.413
Mn 0.509 0.504 0.572
H 0.840 0.421 0.788
N 0.383 0.695 0.223
N 0.879 0.440 0.880
N 0.627 0.063 0.052
Sn 0.951 0.984 0.061
Sn 0.899 0.701 0.843
Sn 0.405 0.948 0.254
Sn 0.136 0.558 0.431
Sn 0.273 0.827 0.579
Energy 79.80 meV per atom.

O15: a 3.376, b 9.587, c 9.790, α 100.6, β 90.0, γ 90.0
H 0.003 0.943 0.827
N 0.004 0.437 0.227
N 0.003 0.891 0.910
N 0.503 0.173 0.035
Sn 0.004 0.062 0.084
Sn 0.503 0.744 0.844
Mn 0.504 0.310 0.233
Sn 0.004 0.567 0.434
Sn 0.503 0.322 0.537
H 0.003 0.431 0.801
N 0.003 0.931 0.234
N 0.003 0.379 0.884
N 0.503 0.667 0.052
Sn 0.003 0.538 0.063
Sn 0.503 0.230 0.830
Sn 0.503 0.803 0.273
Mn 0.003 0.101 0.386
Sn 0.503 0.983 0.589
Energy 98.23 meV per atom.

O17: a 6.003, b 8.362, c 9.618, α 84.2, β 80.4, γ 87.8
H 0.364 0.674 0.191
N 0.542 0.768 0.759
N 0.466 0.731 0.105
N 0.983 0.737 0.957
Mn 0.973 0.991 0.954
Sn 0.799 0.643 0.156
Sn 0.902 0.698 0.745
Sn 0.509 0.729 0.529
Sn 0.030 0.682 0.409
H 0.680 0.342 0.206
N 0.858 0.432 0.776
N 0.777 0.395 0.116
N 0.317 0.415 0.951
Sn 0.322 0.667 0.933
Mn 0.102 0.302 0.119
Sn 0.210 0.350 0.750
Sn 0.814 0.372 0.551
Mn 0.358 0.410 0.466
H 0.002 0.019 0.220
N 0.187 0.095 0.784
N 0.103 0.059 0.127
N 0.628 0.073 0.964
Sn 0.647 0.321 0.945
Sn 0.431 0.983 0.160
Sn 0.546 0.033 0.751
Sn 0.076 0.056 0.576
Sn 0.560 0.087 0.415
Energy 103.91 meV per atom.

O18: a 3.374, b 9.683, c 10.044, α 111.0, β 90.0, γ 90.0
H 0.003 0.889 0.806
N 0.003 0.486 0.234
N 0.003 0.856 0.893
N 0.504 0.165 0.046
Mn 0.004 0.051 0.070
Sn 0.503 0.708 0.838
Sn 0.503 0.341 0.245
Sn 0.004 0.666 0.466
Sn 0.503 0.431 0.561
H 0.003 0.359 0.784
N 0.003 0.973 0.230
N 0.003 0.331 0.874
N 0.503 0.658 0.037
Sn 0.003 0.532 0.049
Sn 0.503 0.167 0.838
Sn 0.503 0.848 0.255
Sn 0.004 0.120 0.462
Mn 0.504 0.931 0.556
Energy 107.16 meV per atom.

## Every temperature

Canonical Monte Carlo (mchammer), cooling 16 boxes of 6×12×4 cells with 1440 shared sites, for about 282 kept sweeps at each temperature. Energies are from the lowest ordering in DFT, and ± is the standard error over the boxes. Vibrations are left out. The random limit has 97.82 meV per atom (± 4.25 over refits, for its height over the lowest ordering's fitted energy), and an entropy of 0.2780 k per atom, from which the rest is integrated. Its error grows on cooling, and can take it below zero
| T (K) | Energy (meV/atom) | Heat capacity (k per shared site) | Entropy (k/atom) | Free energy (meV/atom) |
| --- | --- | --- | --- | --- |
| 40000 | 84.08 ± 0.11 | 0.006 ± 0.000 | 0.2760 | −867.30 |
| 16000 | 67.67 ± 0.14 | 0.032 ± 0.001 | 0.2677 | −301.39 |
| 9000 | 51.37 ± 0.08 | 0.069 ± 0.002 | 0.2513 | −143.49 |
| 6000 | 38.30 ± 0.07 | 0.107 ± 0.003 | 0.2302 | −80.72 |
| 4000 | 25.90 ± 0.04 | 0.155 ± 0.006 | 0.2002 | −43.11 |
| 3104 | 18.94 ± 0.03 | 0.171 ± 0.005 | 0.1771 | −28.43 |
| 3000 | 18.11 ± 0.03 | 0.174 ± 0.003 | 0.1740 | −26.86 |
| 2866 | 16.95 ± 0.03 | 0.173 ± 0.003 | 0.1694 | −24.88 |
| 2746 | 15.93 ± 0.01 | 0.178 ± 0.002 | 0.1651 | −23.15 |
| 2627 | 14.95 ± 0.01 | 0.177 ± 0.003 | 0.1609 | −21.47 |
| 2507 | 13.95 ± 0.02 | 0.180 ± 0.003 | 0.1564 | −19.83 |
| 2400 | 13.02 ± 0.02 | 0.177 ± 0.003 | 0.1520 | −18.41 |
| 2269 | 11.88 ± 0.01 | 0.173 ± 0.002 | 0.1463 | −16.73 |
| 2149 | 10.88 ± 0.01 | 0.174 ± 0.003 | 0.1411 | −15.24 |
| 2000 | 9.62 ± 0.02 | 0.172 ± 0.003 | 0.1340 | −13.47 |
| 1910 | 8.88 ± 0.01 | 0.166 ± 0.003 | 0.1296 | −12.45 |
| 1700 | 7.16 ± 0.02 | 0.162 ± 0.004 | 0.1185 | −10.20 |
| 1450 | 5.18 ± 0.02 | 0.170 ± 0.003 | 0.1039 | −7.79 |
| 1200 | 3.29 ± 0.02 | 0.158 ± 0.004 | 0.0871 | −5.72 |
| 1050 | 2.11 ± 0.02 | 0.169 ± 0.009 | 0.0749 | −4.67 |
| 900 | 0.83 ± 0.02 | 0.164 ± 0.011 | 0.0596 | −3.79 |
| 780 | −0.11 ± 0.03 | 0.172 ± 0.014 | 0.0465 | −3.24 |
| 680 | −0.91 ± 0.02 | 0.166 ± 0.017 | 0.0337 | −2.89 |
| 600 | −1.44 ± 0.02 | 0.139 ± 0.010 | 0.0240 | −2.69 |
| 520 | −1.88 ± 0.02 | 0.080 ± 0.009 | 0.0149 | −2.55 |
| 450 | −2.18 ± 0.02 | 0.056 ± 0.008 | 0.0077 | −2.48 |
| 390 | −2.36 ± 0.02 | 0.018 ± 0.004 | 0.0027 | −2.45 |
| 340 | −2.40 ± 0.02 | 0.011 ± 0.003 | 0.0013 | −2.44 |
| 300 | −2.44 ± 0.01 | 0.006 ± 0.003 | −0.0002 | −2.44 |
| 260 | −2.45 ± 0.01 | 0.000 ± 0.000 | −0.0006 | −2.44 |
| 225 | −2.46 ± 0.00 | 0.001 ± 0.001 | −0.0010 | −2.44 |
| 195 | −2.46 ± 0.00 | 0.000 ± 0.000 | −0.0010 | −2.45 |
| 170 | −2.46 ± 0.00 | 0.000 ± 0.000 | −0.0010 | −2.45 |
| 145 | −2.46 ± 0.00 | 0.000 ± 0.000 | −0.0010 | −2.45 |
| 125 | −2.46 ± 0.00 | 0.000 ± 0.000 | −0.0010 | −2.45 |
| 105 | −2.46 ± 0.00 | 0.000 ± 0.000 | −0.0010 | −2.45 |
| 90 | −2.46 ± 0.00 | 0.000 ± 0.000 | −0.0010 | −2.46 |
| 75 | −2.46 ± 0.00 | 0.000 ± 0.000 | −0.0010 | −2.46 |
| 62 | −2.46 ± 0.00 | 0.000 ± 0.000 | −0.0010 | −2.46 |
| 50 | −2.46 ± 0.00 | 0.000 ± 0.000 | −0.0010 | −2.46 |
| 40 | −2.46 ± 0.00 | 0.000 ± 0.000 | −0.0010 | −2.46 |

Order of Mn/Sn in those boxes. α is the Warren–Cowley parameter of a shell, with its number of neighbours: negative where unlike neighbours are commoner than by chance. The strongest wave's share of the occupations' variance, and the correlation beyond a quarter of the box along each axis (a root mean square), are near 0 without long-range order. Both leave out the order that comes from each element's preference for kinds of site, which the next table has, so they are also 0 in a crystal that is fully ordered in that way
| T (K) | α at 2.92 Å (0.4) | α at 3.08 Å (1.2) | α at 3.46 Å (8) | α at 3.87 Å (0.4) | α at 4.02 Å (0.4) | Strongest wave | Far along a | Far along b | Far along c |
| --- | --- | --- | --- | --- | --- | --- | --- | --- | --- |
| 40000 | 0.054 | 0.103 | −0.032 | −0.037 | 0.081 | 0.018 | 0.03 | 0.03 | 0.03 |
| 16000 | 0.148 | 0.245 | −0.067 | −0.065 | 0.187 | 0.018 | 0.03 | 0.03 | 0.03 |
| 9000 | 0.288 | 0.391 | −0.102 | −0.073 | 0.317 | 0.018 | 0.03 | 0.03 | 0.03 |
| 6000 | 0.429 | 0.515 | −0.134 | −0.051 | 0.445 | 0.018 | 0.03 | 0.03 | 0.03 |
| 4000 | 0.609 | 0.622 | −0.173 | 0.023 | 0.614 | 0.017 | 0.03 | 0.03 | 0.03 |
| 3104 | 0.732 | 0.681 | −0.205 | 0.097 | 0.733 | 0.017 | 0.03 | 0.02 | 0.02 |
| 3000 | 0.747 | 0.689 | −0.209 | 0.108 | 0.748 | 0.016 | 0.03 | 0.02 | 0.03 |
| 2866 | 0.768 | 0.698 | −0.215 | 0.124 | 0.768 | 0.016 | 0.02 | 0.02 | 0.02 |
| 2746 | 0.788 | 0.706 | −0.220 | 0.142 | 0.789 | 0.016 | 0.02 | 0.02 | 0.02 |
| 2627 | 0.808 | 0.714 | −0.226 | 0.160 | 0.808 | 0.015 | 0.02 | 0.02 | 0.02 |
| 2507 | 0.826 | 0.722 | −0.232 | 0.175 | 0.827 | 0.015 | 0.02 | 0.02 | 0.02 |
| 2400 | 0.843 | 0.731 | −0.237 | 0.193 | 0.843 | 0.015 | 0.02 | 0.02 | 0.02 |
| 2269 | 0.866 | 0.741 | −0.245 | 0.219 | 0.866 | 0.015 | 0.02 | 0.02 | 0.02 |
| 2149 | 0.885 | 0.750 | −0.251 | 0.245 | 0.885 | 0.014 | 0.02 | 0.02 | 0.02 |
| 2000 | 0.907 | 0.764 | −0.261 | 0.281 | 0.907 | 0.013 | 0.02 | 0.02 | 0.02 |
| 1910 | 0.920 | 0.772 | −0.266 | 0.306 | 0.920 | 0.013 | 0.02 | 0.02 | 0.02 |
| 1700 | 0.949 | 0.793 | −0.280 | 0.366 | 0.949 | 0.012 | 0.02 | 0.02 | 0.02 |
| 1450 | 0.975 | 0.824 | −0.299 | 0.463 | 0.975 | 0.010 | 0.02 | 0.02 | 0.02 |
| 1200 | 0.991 | 0.860 | −0.319 | 0.574 | 0.991 | 0.008 | 0.01 | 0.01 | 0.01 |
| 1050 | 0.996 | 0.886 | −0.334 | 0.656 | 0.996 | 0.007 | 0.01 | 0.01 | 0.01 |
| 900 | 0.999 | 0.918 | −0.352 | 0.752 | 0.999 | 0.005 | 0.01 | 0.01 | 0.01 |
| 780 | 1.000 | 0.941 | −0.366 | 0.823 | 1.000 | 0.003 | 0.01 | 0.01 | 0.01 |
| 680 | 1.000 | 0.962 | −0.379 | 0.885 | 1.000 | 0.002 | 0.00 | 0.00 | 0.00 |
| 600 | 1.000 | 0.975 | −0.388 | 0.924 | 1.000 | 0.001 | 0.00 | 0.00 | 0.00 |
| 520 | 1.000 | 0.986 | −0.396 | 0.957 | 1.000 | 0.001 | 0.00 | 0.00 | 0.00 |
| 450 | 1.000 | 0.993 | −0.401 | 0.979 | 1.000 | 0.000 | 0.00 | 0.00 | 0.00 |
| 390 | 1.000 | 0.998 | −0.404 | 0.993 | 1.000 | 0.000 | 0.00 | 0.00 | 0.00 |
| 340 | 1.000 | 0.999 | −0.405 | 0.996 | 1.000 | 0.000 | 0.00 | 0.00 | 0.00 |
| 300 | 1.000 | 1.000 | −0.406 | 0.999 | 1.000 | 0.000 | 0.00 | 0.00 | 0.00 |
| 260 | 1.000 | 1.000 | −0.406 | 0.999 | 1.000 | 0.000 | 0.00 | 0.00 | 0.00 |
| 225 | 1.000 | 1.000 | −0.406 | 1.000 | 1.000 | 0.000 | 0.00 | 0.00 | 0.00 |
| 195 | 1.000 | 1.000 | −0.406 | 1.000 | 1.000 | 0.000 | 0.00 | 0.00 | 0.00 |
| 170 | 1.000 | 1.000 | −0.406 | 1.000 | 1.000 | 0.000 | 0.00 | 0.00 | 0.00 |
| 145 | 1.000 | 1.000 | −0.406 | 1.000 | 1.000 | 0.000 | 0.00 | 0.00 | 0.00 |
| 125 | 1.000 | 1.000 | −0.406 | 1.000 | 1.000 | 0.000 | 0.00 | 0.00 | 0.00 |
| 105 | 1.000 | 1.000 | −0.406 | 1.000 | 1.000 | 0.000 | 0.00 | 0.00 | 0.00 |
| 90 | 1.000 | 1.000 | −0.406 | 1.000 | 1.000 | 0.000 | 0.00 | 0.00 | 0.00 |
| 75 | 1.000 | 1.000 | −0.406 | 1.000 | 1.000 | 0.000 | 0.00 | 0.00 | 0.00 |
| 62 | 1.000 | 1.000 | −0.406 | 1.000 | 1.000 | 0.000 | 0.00 | 0.00 | 0.00 |
| 50 | 1.000 | 1.000 | −0.406 | 1.000 | 1.000 | 0.000 | 0.00 | 0.00 | 0.00 |
| 40 | 1.000 | 1.000 | −0.406 | 1.000 | 1.000 | 0.000 | 0.00 | 0.00 | 0.00 |

The three sizes side by side, as 4×6×2 / 6×6×4 / 6×12×4 cells, with about 2667 / 822 / 282 kept sweeps at each temperature. A larger box whose energy stays above a smaller one's may have fallen out of equilibrium, and its entropy is then too high
| T (K) | Energy (meV/atom) | Heat capacity (k per shared site) | Strongest wave of Mn/Sn |
| --- | --- | --- | --- |
| 40000 | 84.15 / 84.14 / 84.08 | 0.01 / 0.01 / 0.01 | 0.08 / 0.03 / 0.02 |
| 16000 | 67.59 / 67.64 / 67.67 | 0.03 / 0.03 / 0.03 | 0.08 / 0.03 / 0.02 |
| 9000 | 51.19 / 51.42 / 51.37 | 0.07 / 0.07 / 0.07 | 0.08 / 0.03 / 0.02 |
| 6000 | 38.16 / 38.41 / 38.30 | 0.11 / 0.12 / 0.11 | 0.08 / 0.03 / 0.02 |
| 4000 | 25.84 / 25.80 / 25.90 | 0.15 / 0.15 / 0.16 | 0.08 / 0.03 / 0.02 |
| 3104 | 18.81 / 18.93 / 18.94 | 0.17 / 0.17 / 0.17 | 0.07 / 0.03 / 0.02 |
| 3000 | 17.94 / 18.07 / 18.11 | 0.17 / 0.17 / 0.17 | 0.07 / 0.03 / 0.02 |
| 2866 | 16.87 / 16.92 / 16.95 | 0.17 / 0.18 / 0.17 | 0.07 / 0.03 / 0.02 |
| 2746 | 15.85 / 15.90 / 15.93 | 0.18 / 0.17 / 0.18 | 0.07 / 0.03 / 0.02 |
| 2627 | 14.82 / 14.94 / 14.95 | 0.18 / 0.18 / 0.18 | 0.07 / 0.03 / 0.02 |
| 2507 | 13.79 / 13.90 / 13.95 | 0.18 / 0.18 / 0.18 | 0.06 / 0.03 / 0.02 |
| 2400 | 12.82 / 13.00 / 13.02 | 0.17 / 0.18 / 0.18 | 0.06 / 0.03 / 0.01 |
| 2269 | 11.79 / 11.84 / 11.88 | 0.18 / 0.18 / 0.17 | 0.06 / 0.03 / 0.01 |
| 2149 | 10.79 / 10.83 / 10.88 | 0.18 / 0.18 / 0.17 | 0.06 / 0.02 / 0.01 |
| 2000 | 9.52 / 9.58 / 9.62 | 0.17 / 0.18 / 0.17 | 0.06 / 0.02 / 0.01 |
| 1910 | 8.77 / 8.82 / 8.88 | 0.17 / 0.17 / 0.17 | 0.05 / 0.02 / 0.01 |
| 1700 | 7.12 / 7.17 / 7.16 | 0.17 / 0.17 / 0.16 | 0.05 / 0.02 / 0.01 |
| 1450 | 5.05 / 5.20 / 5.18 | 0.16 / 0.16 / 0.17 | 0.04 / 0.02 / 0.01 |
| 1200 | 3.13 / 3.24 / 3.29 | 0.16 / 0.16 / 0.16 | 0.03 / 0.01 / 0.01 |
| 1050 | 1.99 / 2.06 / 2.11 | 0.17 / 0.16 / 0.17 | 0.03 / 0.01 / 0.01 |
| 900 | 0.72 / 0.81 / 0.83 | 0.18 / 0.18 / 0.16 | 0.02 / 0.01 / 0.00 |
| 780 | −0.26 / −0.15 / −0.11 | 0.17 / 0.16 / 0.17 | 0.01 / 0.01 / 0.00 |
| 680 | −1.08 / −0.92 / −0.91 | 0.15 / 0.16 / 0.17 | 0.01 / 0.00 / 0.00 |
| 600 | −1.65 / −1.46 / −1.44 | 0.14 / 0.14 / 0.14 | 0.00 / 0.00 / 0.00 |
| 520 | −2.12 / −1.98 / −1.88 | 0.09 / 0.09 / 0.08 | 0.00 / 0.00 / 0.00 |
| 450 | −2.33 / −2.23 / −2.18 | 0.06 / 0.06 / 0.06 | 0.00 / 0.00 / 0.00 |
| 390 | −2.44 / −2.41 / −2.36 | 0.01 / 0.02 / 0.02 | 0.00 / 0.00 / 0.00 |
| 340 | −2.46 / −2.45 / −2.40 | 0.00 / 0.01 / 0.01 | 0.00 / 0.00 / 0.00 |
| 300 | −2.46 / −2.45 / −2.44 | 0.00 / 0.01 / 0.01 | 0.00 / 0.00 / 0.00 |
| 260 | −2.46 / −2.46 / −2.45 | 0.00 / 0.00 / 0.00 | 0.00 / 0.00 / 0.00 |
| 225 | −2.46 / −2.46 / −2.46 | 0.00 / 0.00 / 0.00 | 0.00 / 0.00 / 0.00 |
| 195 | −2.46 / −2.46 / −2.46 | 0.00 / 0.00 / 0.00 | 0.00 / 0.00 / 0.00 |
| 170 | −2.46 / −2.46 / −2.46 | 0.00 / 0.00 / 0.00 | 0.00 / 0.00 / 0.00 |
| 145 | −2.46 / −2.46 / −2.46 | 0.00 / 0.00 / 0.00 | 0.00 / 0.00 / 0.00 |
| 125 | −2.46 / −2.46 / −2.46 | 0.00 / 0.00 / 0.00 | 0.00 / 0.00 / 0.00 |
| 105 | −2.46 / −2.46 / −2.46 | 0.00 / 0.00 / 0.00 | 0.00 / 0.00 / 0.00 |
| 90 | −2.46 / −2.46 / −2.46 | 0.00 / 0.00 / 0.00 | 0.00 / 0.00 / 0.00 |
| 75 | −2.46 / −2.46 / −2.46 | 0.00 / 0.00 / 0.00 | 0.00 / 0.00 / 0.00 |
| 62 | −2.46 / −2.46 / −2.46 | 0.00 / 0.00 / 0.00 | 0.00 / 0.00 / 0.00 |
| 50 | −2.46 / −2.46 / −2.46 | 0.00 / 0.00 / 0.00 | 0.00 / 0.00 / 0.00 |
| 40 | −2.46 / −2.46 / −2.46 | 0.00 / 0.00 / 0.00 | 0.00 / 0.00 / 0.00 |
